# Phonon polaritons: Na2Li2TiSiF12, polymorph F3

The nominal charges in Na2Li2TiSiF12 are Na +1, Li +1, Ti +4, Si +4 and F -1.

Settings, polymorph F3 of Na2Li2TiSiF12
Our DFT code, 500 eV, 0 K, no spin or spin–orbit coupling; structure and forces: r²SCAN+rVV10; field response: r²SCAN
share of the polymorph at 300 K that each stands for: ordering S20 (P2), 72%
not calculated: line widths, free carriers

Widest hyperbolic ranges of the undamped permittivity (a weak mode's narrow break can end one,
  so the unbroken band may be wider), ordering S20 (P2)
cm⁻¹     µm
717–787  12.7–13.9
402–450  22.2–24.9
614–660  15.2–16.3

Surface polaritons: where the undamped ε rises through −1 at the top of its widest band under −1, from the diagonal entries only
x: 768 cm⁻¹ (of its highest band: 768)
y: 676 cm⁻¹ (of its highest band: 806)
z: 442 cm⁻¹ (of its highest band: 770)
a break under 0.5 cm⁻¹ doesn't end a band here, and crossings within 1 cm⁻¹ of a mode count only as the end of the widest
